# More states and competing phases in DFT: MnAg2B12O21

DFT here is VASP in r²SCAN+rVV10.

AgB2O4, as DFT relaxed it:
I-42d; a 11.885, b 11.885, c 5.806, α 90.0, β 90.0, γ 90.0
Ag 4b 0.000 0.500 0.750
Ag 8d 0.750 0.581 0.375
B 16e 0.851 0.685 0.945
B 8d 0.750 0.499 0.875
O 16e 0.930 0.668 0.752
O 8d 0.750 0.745 0.875
O 8d 0.906 0.750 0.125
O 16e 0.818 0.572 0.030
Ag has 4 O at 2.07–2.16 Å; B has 4 O at 1.45–1.49 Å.

The relaxation of AgB2O4 on the coarser k-mesh, printed by the script:
step   energy/eV  volume/Å³  force/(eV/Å)  pressure/GPa  cycles
   1  -419.60089    414.358        0.3303        -1.448      19
   2  -419.65665    409.703        0.0748         0.083      11
   3  -419.65838    410.036        0.0117         0.131      12

VASP's OSZICAR for AgB2O4, on the final 5×3×3 k-mesh:
       N       E                     dE             d eps       ncg     rms          rms(c)
DAV:   1     0.536435058120E+04    0.53644E+04   -0.17573E+05 12720   0.190E+03
DAV:   2     0.474291479903E+02   -0.53169E+04   -0.48570E+04 12824   0.103E+03
DAV:   3    -0.557839372990E+03   -0.60527E+03   -0.58702E+03 19264   0.335E+02
DAV:   4    -0.590092954894E+03   -0.32254E+02   -0.31647E+02 19384   0.934E+01
DAV:   5    -0.591703546431E+03   -0.16106E+01   -0.15901E+01 19216   0.173E+01
DAV:   6    -0.591833121839E+03   -0.12958E+00   -0.12849E+00 19560   0.515E+00    0.440E+01
DAV:   7    -0.434296583219E+03    0.15754E+03   -0.93174E+01 19816   0.551E+01    0.242E+01
DAV:   8    -0.420039143227E+03    0.14257E+02   -0.33732E+01 18688   0.372E+01    0.133E+01
DAV:   9    -0.419530764168E+03    0.50838E+00   -0.44613E+00 18632   0.123E+01    0.907E+00
DAV:  10    -0.419506199927E+03    0.24564E-01   -0.26527E+00 16232   0.121E+01    0.333E+00
DAV:  11    -0.419610840702E+03   -0.10464E+00   -0.25943E-01 18536   0.326E+00    0.197E+00
DAV:  12    -0.419651017898E+03   -0.40177E-01   -0.85408E-02 17840   0.199E+00    0.823E-01
DAV:  13    -0.419656969201E+03   -0.59513E-02   -0.18250E-02 18560   0.887E-01    0.486E-01
DAV:  14    -0.419658433228E+03   -0.14640E-02   -0.53391E-03 16144   0.410E-01    0.193E-01
DAV:  15    -0.419658885213E+03   -0.45199E-03   -0.11229E-03 18088   0.177E-01    0.960E-02
DAV:  16    -0.419658952511E+03   -0.67298E-04   -0.26483E-04 17472   0.102E-01    0.447E-02
DAV:  17    -0.419658989273E+03   -0.36762E-04   -0.43629E-05 10776   0.378E-02    0.182E-02
DAV:  18    -0.419658999179E+03   -0.99061E-05   -0.29221E-05 10048   0.310E-02
   1 F= -.41965900E+03 E0= -.41965900E+03  d E =-.411575E-05  mag=     5.9999

MnBO3, as DFT relaxed it:
C2/c; a 8.176, b 4.533, c 5.752, α 90.0, β 122.6, γ 90.0
Mn 4c 0.250 0.750 0.500
B 4e 0.000 0.736 0.750
O 8f 0.651 0.087 0.764
O 4e 0.000 0.958 0.250
Mn has 6 O at 1.91–2.20 Å; B has 3 O at 1.37–1.38 Å.

The relaxation of MnBO3 on the coarser k-mesh, printed by the script:
step   energy/eV  volume/Å³  force/(eV/Å)  pressure/GPa  cycles
   1   -105.0382     90.507        0.0783        -1.664      19
   2  -105.04165     89.803        0.0036         0.057      12

VASP's OSZICAR for MnBO3, on the final 6×6×5 k-mesh:
       N       E                     dE             d eps       ncg     rms          rms(c)
DAV:   1     0.111597045585E+04    0.11160E+04   -0.44971E+04 31601   0.245E+03
DAV:   2    -0.747609863311E+01   -0.11234E+04   -0.10462E+04 30718   0.109E+03
DAV:   3    -0.142257651044E+03   -0.13478E+03   -0.12701E+03 36528   0.398E+02
DAV:   4    -0.149216269542E+03   -0.69586E+01   -0.66654E+01 37056   0.970E+01
DAV:   5    -0.149514501610E+03   -0.29823E+00   -0.28723E+00 34360   0.136E+01
DAV:   6    -0.149539770171E+03   -0.25269E-01   -0.24867E-01 36032   0.409E+00    0.348E+01
DAV:   7    -0.107946792515E+03    0.41593E+02   -0.35000E+01 33104   0.123E+02    0.131E+01
DAV:   8    -0.104941457422E+03    0.30053E+01   -0.11198E+01 36104   0.674E+01    0.662E+00
DAV:   9    -0.104985623653E+03   -0.44166E-01   -0.79677E-01 34157   0.104E+01    0.460E+00
DAV:  10    -0.105018962894E+03   -0.33339E-01   -0.11447E+00 28912   0.192E+01    0.194E+00
DAV:  11    -0.105037875963E+03   -0.18913E-01   -0.99663E-02 33888   0.644E+00    0.765E-01
DAV:  12    -0.105038205825E+03   -0.32986E-03   -0.24169E-02 36760   0.314E+00    0.450E-01
DAV:  13    -0.105041513537E+03   -0.33077E-02   -0.10255E-02 31520   0.306E+00    0.140E-01
DAV:  14    -0.105041661910E+03   -0.14837E-03   -0.75079E-04 34624   0.921E-01    0.126E-01
DAV:  15    -0.105041708332E+03   -0.46422E-04   -0.67669E-04 34832   0.304E-01    0.424E-02
DAV:  16    -0.105041774841E+03   -0.66509E-04   -0.14985E-04 35784   0.182E-01    0.240E-02
DAV:  17    -0.105041770182E+03    0.46596E-05   -0.34597E-05 31688   0.144E-01    0.100E-02
DAV:  18    -0.105041773405E+03   -0.32236E-05   -0.18551E-06 16144   0.580E-02    0.697E-03
DAV:  19    -0.105041773301E+03    0.10446E-06   -0.21218E-06 15008   0.686E-02
   1 F= -.10504177E+03 E0= -.10504177E+03  d E =-.170774E-13  mag=     8.0000

Mn5O8, as DFT relaxed it:
C2/m; a 10.304, b 5.716, c 4.855, α 90.0, β 109.7, γ 90.0
Mn 4i 0.722 0.000 0.660
Mn 4g 0.000 0.740 0.000
Mn 2c 0.000 0.000 0.500
O 4i 0.606 0.000 0.931
O 4i 0.604 0.500 0.911
O 8j 0.889 0.772 0.601
Mn has 6 O at 1.85–2.25 Å.

The relaxation of Mn5O8 on the coarser k-mesh, printed by the script:
step   energy/eV  volume/Å³  force/(eV/Å)  pressure/GPa  cycles
   1  -153.86703    135.583        0.1299        -1.472      21
   2  -153.87371     134.61        0.0148          0.07      13

VASP's OSZICAR for Mn5O8, on the final 5×5×5 k-mesh:
       N       E                     dE             d eps       ncg     rms          rms(c)
DAV:   1     0.361413930429E+04    0.36141E+04   -0.60737E+04 17942   0.286E+03
DAV:   2     0.556432963421E+03   -0.30577E+04   -0.28754E+04 17702   0.121E+03
DAV:   3    -0.998351273066E+02   -0.65627E+03   -0.59148E+03 24818   0.729E+02
DAV:   4    -0.214010606443E+03   -0.11418E+03   -0.99453E+02 26014   0.342E+02
DAV:   5    -0.230480278384E+03   -0.16470E+02   -0.15521E+02 25056   0.162E+02
DAV:   6    -0.232392145969E+03   -0.19119E+01   -0.18586E+01 26504   0.413E+01    0.498E+01
DAV:   7    -0.157680631580E+03    0.74712E+02   -0.60209E+01 23032   0.160E+02    0.178E+01
DAV:   8    -0.153312071131E+03    0.43686E+01   -0.32641E+01 25344   0.924E+01    0.105E+01
DAV:   9    -0.153828352660E+03   -0.51628E+00   -0.20527E+00 24464   0.300E+01    0.718E+00
DAV:  10    -0.153818218573E+03    0.10134E-01   -0.85896E-01 23808   0.200E+01    0.366E+00
DAV:  11    -0.153851652464E+03   -0.33434E-01   -0.31322E-01 20824   0.173E+01    0.200E+00
DAV:  12    -0.153868983505E+03   -0.17331E-01   -0.11525E-01 25800   0.634E+00    0.691E-01
DAV:  13    -0.153871775487E+03   -0.27920E-02   -0.19457E-02 25192   0.334E+00    0.397E-01
DAV:  14    -0.153873838058E+03   -0.20626E-02   -0.71835E-03 25584   0.102E+00    0.188E-01
DAV:  15    -0.153873749144E+03    0.88914E-04   -0.60449E-04 24752   0.756E-01    0.104E-01
DAV:  16    -0.153873766974E+03   -0.17830E-04   -0.45692E-04 25248   0.282E-01    0.268E-02
DAV:  17    -0.153873787911E+03   -0.20937E-04   -0.42136E-05 20624   0.129E-01    0.191E-02
DAV:  18    -0.153873779684E+03    0.82276E-05   -0.19523E-05 14816   0.644E-02    0.647E-03
DAV:  19    -0.153873774166E+03    0.55180E-05   -0.35745E-06 10192   0.429E-02    0.401E-03
DAV:  20    -0.153873777451E+03   -0.32855E-05   -0.21086E-06  9912   0.338E-02
   1 F= -.15387378E+03 E0= -.15387378E+03  d E =-.375326E-38  mag=    19.0001

Mn3Ag4O8, as DFT relaxed it:
R32; a 12.566, b 12.566, c 15.190, α 90.0, β 90.0, γ 120.0
Mn 9e 0.540 0.000 0.500
Mn 9d 0.371 0.333 0.333
Mn 18f 0.945 0.848 0.305
Ag 3b 0.000 0.000 0.500
Ag 18f 0.785 0.296 0.429
Ag 18f 0.269 0.125 0.523
Ag 9d 0.005 0.333 0.333
O 18f 0.245 0.058 0.228
O 18f 0.050 0.143 0.365
O 6c 0.000 0.000 0.236
O 18f 0.895 0.718 0.384
O 18f 0.118 0.616 0.588
O 18f 0.410 0.318 0.578
Mn has 6 O at 1.86–1.97 Å; Ag has 2 to 6 O at 2.18–2.58 Å.

The relaxation of Mn3Ag4O8 on the coarser k-mesh, printed by the script:
step   energy/eV  volume/Å³  force/(eV/Å)  pressure/GPa  cycles
   1  -757.32035    721.916        0.3361         -4.44      21
   2  -757.93052    701.831        0.1671        -1.502      15
   3  -758.00634    690.561        0.0609         0.424      15
   4  -758.00854    692.422        0.0142         0.077      14

VASP's OSZICAR for Mn3Ag4O8, on the final 3×3×3 k-mesh:
       N       E                     dE             d eps       ncg     rms          rms(c)
DAV:   1     0.224424552427E+05    0.22442E+05   -0.33513E+05 12825   0.277E+03
DAV:   2     0.376264386543E+04   -0.18680E+05   -0.17688E+05 13125   0.129E+03
DAV:   3    -0.250546918297E+03   -0.40132E+04   -0.36274E+04 18075   0.753E+02
DAV:   4    -0.999720310749E+03   -0.74917E+03   -0.64583E+03 20415   0.397E+02
DAV:   5    -0.114655207946E+04   -0.14683E+03   -0.12788E+03 19845   0.213E+02
DAV:   6    -0.117174240249E+04   -0.25190E+02   -0.23810E+02 20850   0.743E+01    0.105E+02
DAV:   7    -0.767445097635E+03    0.40430E+03   -0.33343E+02 17850   0.153E+02    0.369E+01
DAV:   8    -0.758663443638E+03    0.87817E+01   -0.12562E+02 20220   0.741E+01    0.220E+01
DAV:   9    -0.758615094747E+03    0.48349E-01   -0.16079E+01 19770   0.567E+01    0.143E+01
DAV:  10    -0.757905954034E+03    0.70914E+00   -0.30177E+00 20145   0.103E+01    0.104E+01
DAV:  11    -0.757945050875E+03   -0.39097E-01   -0.43571E+00 18765   0.121E+01    0.401E+00
DAV:  12    -0.758007678931E+03   -0.62628E-01   -0.59015E-01 20085   0.660E+00    0.228E+00
DAV:  13    -0.758002786413E+03    0.48925E-02   -0.91538E-02 20535   0.176E+00    0.128E+00
DAV:  14    -0.758008137952E+03   -0.53515E-02   -0.46196E-02 19710   0.186E+00    0.571E-01
DAV:  15    -0.758008124340E+03    0.13612E-04   -0.84924E-03 19650   0.710E-01    0.337E-01
DAV:  16    -0.758007410873E+03    0.71347E-03   -0.37265E-03 19605   0.682E-01    0.843E-02
DAV:  17    -0.758007536394E+03   -0.12552E-03   -0.11580E-03 19815   0.256E-01    0.827E-02
DAV:  18    -0.758007415441E+03    0.12095E-03   -0.91020E-05 11265   0.139E-01    0.355E-02
DAV:  19    -0.758007404230E+03    0.11210E-04   -0.15515E-04 12960   0.612E-02
   1 F= -.75800740E+03 E0= -.75800740E+03  d E =-.114681E-30  mag=    35.9977

MnAgO2, as DFT relaxed it:
C2/m; a 5.520, b 2.890, c 6.324, α 90.0, β 101.3, γ 90.0
Mn 2d 0.000 0.500 0.500
Ag 2a 0.000 0.000 0.000
O 4i 0.602 0.500 0.335
Mn has 6 O at 1.93–2.24 Å; Ag has 2 O at 2.08 Å.

The relaxation of MnAgO2 on the coarser k-mesh, printed by the script:
step  energy/eV  volume/Å³  force/(eV/Å)  pressure/GPa  cycles
   1  -52.15444     50.023        0.0335        -1.538      18
   2  -52.15749     49.458        0.0043        -0.046      11

VASP's OSZICAR for MnAgO2, on the final 9×9×4 k-mesh:
       N       E                     dE             d eps       ncg     rms          rms(c)
DAV:   1     0.731206153291E+03    0.73121E+03   -0.30057E+04 22060   0.233E+03
DAV:   2    -0.226497515360E+02   -0.75386E+03   -0.69217E+03 20560   0.100E+03
DAV:   3    -0.772749634920E+02   -0.54625E+02   -0.51828E+02 23664   0.280E+02
DAV:   4    -0.793477676309E+02   -0.20728E+01   -0.20540E+01 25252   0.567E+01
DAV:   5    -0.794036319941E+02   -0.55864E-01   -0.55739E-01 21332   0.856E+00
DAV:   6    -0.794100293322E+02   -0.63973E-02   -0.63945E-02 25904   0.331E+00    0.244E+01
DAV:   7    -0.533306068632E+02    0.26079E+02   -0.20044E+01 21504   0.110E+02    0.891E+00
DAV:   8    -0.522004540759E+02    0.11302E+01   -0.38646E+00 25808   0.470E+01    0.460E+00
DAV:   9    -0.522055203567E+02   -0.50663E-02   -0.29814E-01 24748   0.168E+01    0.339E+00
DAV:  10    -0.521465589402E+02    0.58961E-01   -0.15785E-01 25344   0.104E+01    0.177E+00
DAV:  11    -0.521555316188E+02   -0.89727E-02   -0.91191E-02 24248   0.422E+00    0.547E-01
DAV:  12    -0.521573297142E+02   -0.17981E-02   -0.64374E-03 24576   0.159E+00    0.329E-01
DAV:  13    -0.521583712709E+02   -0.10416E-02   -0.27753E-03 24464   0.999E-01    0.122E-01
DAV:  14    -0.521583697909E+02    0.14799E-05   -0.17488E-04 23480   0.180E-01    0.790E-02
DAV:  15    -0.521583510601E+02    0.18731E-04   -0.25805E-04 25300   0.268E-01    0.209E-02
DAV:  16    -0.521583626916E+02   -0.11632E-04   -0.13849E-05 21588   0.681E-02    0.865E-03
DAV:  17    -0.521583613146E+02    0.13770E-05   -0.30713E-06 13304   0.426E-02    0.398E-03
DAV:  18    -0.521583610357E+02    0.27896E-06   -0.10171E-06  9720   0.248E-02
   1 F= -.52158361E+02 E0= -.52158361E+02  d E =-.416570E-12  mag=     4.0000

Mn4AgO8, as DFT relaxed it:
I4/m; a 9.675, b 9.675, c 2.898, α 90.0, β 90.0, γ 90.0
Mn 8h 0.832 0.351 0.000
Ag 2a 0.000 0.000 0.000
O 8h 0.697 0.348 0.500
O 8h 0.955 0.336 0.500
Mn has 6 O at 1.87–1.95 Å; Ag has 4 O at 2.41 Å.

The relaxation of Mn4AgO8 on the coarser k-mesh, printed by the script:
step   energy/eV  volume/Å³  force/(eV/Å)  pressure/GPa  cycles
   1  -153.75395    136.183        0.0598         -0.66      19
   2   -153.7579    135.567        0.0238         0.087      11
   3  -153.75789    135.632        0.0057         0.017      14

VASP's OSZICAR for Mn4AgO8, on the final 12×5×5 k-mesh:
       N       E                     dE             d eps       ncg     rms          rms(c)
DAV:   1     0.360568378900E+04    0.36057E+04   -0.65014E+04 67694   0.286E+03
DAV:   2     0.517518110239E+03   -0.30882E+04   -0.29226E+04 65774   0.122E+03
DAV:   3    -0.123368210070E+03   -0.64089E+03   -0.57649E+03 92442   0.695E+02
DAV:   4    -0.224080727513E+03   -0.10071E+03   -0.89137E+02 99398   0.302E+02
DAV:   5    -0.237178180821E+03   -0.13097E+02   -0.12290E+02 99352   0.120E+02
DAV:   6    -0.238838109580E+03   -0.16599E+01   -0.16064E+01 99664   0.379E+01    0.545E+01
DAV:   7    -0.156782473528E+03    0.82056E+02   -0.83331E+01 82560   0.170E+02    0.170E+01
DAV:   8    -0.153287068589E+03    0.34954E+01   -0.28400E+01 93696   0.738E+01    0.877E+00
DAV:   9    -0.153795937770E+03   -0.50887E+00   -0.19225E+00 94064   0.182E+01    0.689E+00
DAV:  10    -0.153710682478E+03    0.85255E-01   -0.13181E+00 75664   0.195E+01    0.242E+00
DAV:  11    -0.153760891135E+03   -0.50209E-01   -0.37460E-01 99760   0.840E+00    0.132E+00
DAV:  12    -0.153765439319E+03   -0.45482E-02   -0.55817E-02 94920   0.571E+00    0.587E-01
DAV:  13    -0.153768937400E+03   -0.34981E-02   -0.15091E-02 96680   0.150E+00    0.278E-01
DAV:  14    -0.153769917918E+03   -0.98052E-03   -0.21060E-03 99712   0.667E-01    0.160E-01
DAV:  15    -0.153770355365E+03   -0.43745E-03   -0.68935E-04 98248   0.476E-01    0.751E-02
DAV:  16    -0.153770397958E+03   -0.42593E-04   -0.26753E-04 92000   0.228E-01    0.304E-02
DAV:  17    -0.153770384064E+03    0.13894E-04   -0.29058E-05 67408   0.132E-01    0.171E-02
DAV:  18    -0.153770383928E+03    0.13646E-06   -0.10403E-05 42712   0.876E-02
   1 F= -.15377038E+03 E0= -.15375856E+03  d E =-.236445E-01  mag=    13.0004

AgB3O5, as DFT relaxed it:
Pna21; a 10.295, b 8.305, c 3.850, α 90.0, β 90.0, γ 90.0
Ag 4a 0.424 0.411 0.744
B 4a 0.663 0.247 0.089
B 4a 0.688 0.961 0.280
B 4a 0.529 0.898 0.823
O 4a 0.533 0.245 0.181
O 4a 0.703 0.391 0.960
O 4a 0.736 0.113 0.128
O 4a 0.634 0.853 0.032
O 4a 0.573 0.009 0.525
Ag has 5 O at 2.37–2.80 Å; B has 3 or 4 O at 1.35–1.56 Å.

The relaxation of AgB3O5 on the coarser k-mesh, printed by the script:
step   energy/eV  volume/Å³  force/(eV/Å)  pressure/GPa  cycles
   1  -357.61135    334.668        0.1245        -1.537       8
   2  -357.64789    329.215        0.0214        -0.016      11

VASP's OSZICAR for AgB3O5, on the final 6×3×3 k-mesh:
       N       E                     dE             d eps       ncg     rms          rms(c)
DAV:   1    -0.357716431665E+03   -0.35772E+03   -0.75703E+00  7192   0.174E+01    0.234E+00
DAV:   2    -0.357653470013E+03    0.62962E-01   -0.30612E-01  7920   0.418E+00    0.134E+00
DAV:   3    -0.357652786324E+03    0.68369E-03   -0.12321E-01  7776   0.170E+00    0.560E-01
DAV:   4    -0.357651099735E+03    0.16866E-02   -0.22690E-02  7880   0.105E+00    0.241E-01
DAV:   5    -0.357650932627E+03    0.16711E-03   -0.30787E-03  7576   0.330E-01    0.473E-02
DAV:   6    -0.357650945863E+03   -0.13236E-04   -0.14897E-04  7936   0.113E-01    0.266E-02
DAV:   7    -0.357650967439E+03   -0.21576E-04   -0.18029E-05  4440   0.458E-02    0.749E-03
DAV:   8    -0.357650971911E+03   -0.44722E-05   -0.21063E-05  3968   0.373E-02
   1 F= -.35765097E+03 E0= -.35765097E+03  d E =-.182748E-24
